# Thermal conductivity of the lattice: CsNa5O3, polymorph S3

The DFT runs are in VASP (r²SCAN+rVV10).

The nominal charges in CsNa5O3 are Cs +1, Na +1 and O -2.

Thermal conductivity of the lattice of polymorph S3, from three-phonon and isotope scattering in the learned potential (phono3py, relaxation times, with the terms between branches)
| T (K) | Mean over directions (W/(m K)) | Share from coherence between branches |
| --- | --- | --- |
| 100 | 7.74 | 2% |
| 200 | 3.20 | 15% |
| 300 | 2.29 | 26% |
| 600 | 1.49 | 45% |
| 900 | 1.21 | 55% |

At 300 K, in W/(m K)
| Mean | Error bar | Along a | Along b | Along c | Mean with 30 nm grains |
| --- | --- | --- | --- | --- | --- |
| 2.3 | ±0.4 | 3.11 | 3.11 | 0.674 | 1.77 |

Sources of the error bar of S3, added in quadrature
| Source | Arithmetic | Change (W/(m K)) |
| --- | --- | --- |
| Mesh, carried on to an endless one | (2.289 − 2.220)/(∛(432/243) − 1) | 0.326 |
| Range of the constants | 2.261 − 2.220 | 0.041 |
| The potential against DFT, in the particle part | 1.703 × (0.94²/0.99^3.5 − 1) | −0.144 |
| The potential against DFT, in the coherence | 0.586 × (1/√0.99 − 1) | 0.003 |

Diffusivity κ/C and effusivity √(κC) of S3, from the mean conductivity and the harmonic heat capacity
| T (K) | κ (W/(m K)) | C (MJ/(m³ K)) | Diffusivity (mm²/s) | Effusivity (W √s/(m² K)) |
| --- | --- | --- | --- | --- |
| 100 | 7.74 | 1.20 | 6.47 | 3050 |
| 300 | 2.29 | 2.23 | 1.03 | 2260 |
| 600 | 1.49 | 2.41 | 0.619 | 1900 |

The modes of S3 at 300 K, with medians weighted by the heat carried as particles
| Median frequency (THz) | Speed (km/s) | Lifetime (ps) | Mean free path (nm) |
| --- | --- | --- | --- |
| 1.8 | 1.90 | 7.1 | 12 |

Anharmonicity of S3
| T (K) | Width ÷ frequency, capped at 100%, mean by heat capacity | Heat capacity in overdamped modes | Anharmonic share of the rms force |
| --- | --- | --- | --- |
| 100 | 1.1% | 0.0% | 21% |
| 300 | 4.6% | 0.0% | 31% |
| 600 | 9.4% | 0.0% | 46% |

The potential's forces over r²SCAN+rVV10's, in a shaken cell of S3
| Part | Ratio | Rms miss |
| --- | --- | --- |
| Harmonic | 0.99 | 3% |
| Anharmonic | 0.94 | 12% |

Limits and warnings
The bar is the mean's alone, and covers the mesh and the range of the third-order constants, and the potential's difference from DFT. It doesn't cover the harmonic supercell's size, four-phonon scattering, the shift of frequencies with temperature or defects, which may matter more.
With the force constants interpolated between the supercell's own wave vectors, S3 has imaginary modes down to 0.26i THz, which are left out of any sum that meets them. At q = (0, 0, 1/2) in the conventional cell's reciprocal axes, interpolation gives 0.26i THz, and a supercell that holds that wave vector gives 0.25 THz. So that mode is an artefact of the interpolation.
In S3 46% of the rms force at 600 K isn't harmonic, so its values at that temperature and above are rough.
No separate long-range electric term is added to the phonons, so the splitting of longitudinal from transverse optical modes is missing at Γ and rough near it.
The values are for a perfect crystal, and assume that the phase survives at each temperature.

Wall time and hardware
The test of anharmonicity, the third-order constants and phono3py's three runs, in the learned potential, for S3 (18 atoms in the cell): 373 s on one H100 and 20 CPU cores, both shared with up to five other calculations.
Three self-consistent points with forces in r²SCAN+rVV10 (VASP, without symmetry), for S3 (18 atoms in the cell): 12 min on 16 CPU cores.


